# A search for the full decomposition for F3-1: Mn3VSb3O13

Its self-consistent runs, the preliminary ones and those for corrections included. Energies and band edges depend on the cutoff and k-points, and different programs and functionals share no zero
| Program | Functional | Cutoff (eV) | Cell | Å³/atom | k-points | Energy (eV) | Pressure (GPa) | Largest force (eV/Å) |
| --- | --- | --- | --- | --- | --- | --- | --- | --- |
| VASP | r2scan+rvv10 (spin) | 500 | Sb8O12 | 16.799 | 8 | −300.57748 |  | 0.0782 |
| VASP | r2scan+rvv10 | 600 | Sb8O12 | 16.336 | 6 | −300.61835 | 0.066 | 0.0153 |
| VASP | r2scan+rvv10 | 600 | Sb8O12 | 16.336 | 18 | −300.62714 | 0.069 | 0.0147 |
| VASP | r2scan+rvv10 (spin) | 500 | Mn1Sb1O4 | 11.385 | 20 | −75.43772 |  | 0.0082 |
| VASP | r2scan+rvv10 (spin) | 600 | Mn1Sb1O4 | 11.268 | 20 | −75.45444 | 0.085 | 0.0106 |
| VASP | r2scan+rvv10 (spin) | 600 | Mn1Sb1O4 | 11.268 | 76 | −75.45512 | 0.079 | 0.0096 |
| VASP | r2scan+rvv10 (spin) | 500 | Mn2Sb2O8 | 11.268 | 20 | −150.98537 |  | 0.0903 |
| VASP | r2scan+rvv10 (spin) | 500 | Mn1Sb1O4 | 11.268 | 33 | −75.44542 |  | 0.0258 |
| VASP | r2scan+rvv10 (spin) | 500 | Mn2Sb2O8 | 11.268 | 18 | −151.00180 |  | 0.0720 |
| VASP | r2scan+rvv10 (spin) | 500 | Mn2Sb2O8 | 11.268 | 24 | −151.01637 |  | 0.0949 |
| VASP | r2scan+rvv10 (spin) | 500 | Mn2Sb2O8 | 11.268 | 23 | −150.90159 |  | 0.0298 |
| VASP | r2scan+rvv10 (spin) | 600 | Mn2Sb2O8 | 11.268 | 48 | −151.03919 | −0.415 | 0.1113 |
| VASP | r2scan+rvv10 (spin) | 500 | Mn2V2O7 | 12.432 | 14 | −131.02337 |  | 0.3138 |
| VASP | r2scan+rvv10 (spin) | 600 | Mn2V2O7 | 12.250 | 14 | −131.12688 | 0.186 | 0.0120 |
| VASP | r2scan+rvv10 (spin) | 600 | Mn2V2O7 | 12.250 | 60 | −131.12570 | 0.052 | 0.0187 |
| VASP | r2scan+rvv10 (spin) | 500 | Mn2V2O7 | 12.250 | 24 | −131.06689 |  | 0.0190 |
| VASP | r2scan+rvv10 (spin) | 500 | Mn2V2O7 | 12.250 | 24 | −131.06689 |  | 0.0192 |
| VASP | r2scan+rvv10 (spin) | 500 | Mn2V2O7 | 12.250 | 24 | −131.00932 |  | 0.2142 |
| VASP | r2scan+rvv10 (spin) | 500 | Mn4V4O14 | 12.250 | 14 | −262.10076 |  | 0.1362 |
| VASP | r2scan+rvv10 (spin) | 500 | Mn2V2O7 | 12.250 | 28 | −131.06632 |  | 0.0201 |
| VASP | r2scan+rvv10 (spin) | 500 | Mn4V4O14 | 12.250 | 15 | −262.13388 |  | 0.0775 |
| VASP | r2scan+rvv10 (spin) | 500 | Mn4V4O14 | 12.250 | 28 | −262.04773 |  | 0.2030 |
| VASP | r2scan+rvv10 (spin) | 500 | Mn2V2O7 | 12.250 | 34 | −131.06693 |  | 0.0201 |
| VASP | r2scan+rvv10 (spin) | 600 | Mn2V2O7 | 12.250 | 46 | −131.12564 | 0.057 | 0.0187 |
| VASP | r2scan+rvv10 (spin) | 500 | Mn16O24 | 10.415 | 4 | −453.12808 |  | 4.1524 |
| VASP | r2scan+rvv10 (spin) | 600 | Mn16O24 | 10.373 | 4 | −480.54114 | −0.032 | 0.0268 |
| VASP | r2scan+rvv10 (spin) | 500 | Mn16O24 | 10.373 | 7 | −478.94513 |  | 0.3859 |
| VASP | r2scan+rvv10 (spin) | 500 | Mn16O24 | 10.373 | 7 | −480.37060 |  | 0.0351 |
| VASP | r2scan+rvv10 (spin) | 500 | Mn16O24 | 10.373 | 14 | −479.34909 |  | 0.3764 |
| VASP | r2scan+rvv10 (spin) | 600 | Mn16O24 | 10.337 | 10 | −479.95910 | 0.029 | 0.0285 |
| VASP | r2scan+rvv10 (spin) | 600 | Mn16O24 | 10.373 | 11 | −480.52869 | −0.046 | 0.0258 |
| VASP | r2scan+rvv10 (spin) | 600 | Mn16O24 | 10.337 | 21 | −479.95961 | 0.055 | 0.0287 |
| VASP | r2scan+rvv10 (spin) | 500 | Sb4O8 | 12.907 | 13 | −166.10136 |  | 0.0462 |
| VASP | r2scan+rvv10 | 600 | Sb4O8 | 12.715 | 12 | −166.12668 | −0.070 | 0.0112 |
| VASP | r2scan+rvv10 | 600 | Sb4O8 | 12.715 | 42 | −166.12363 | −0.074 | 0.0109 |
| VASP | r2scan+rvv10 (spin) | 500 | Mn2Sb2O8 | 10.915 | 9 | −150.97818 |  | 0.1347 |
| VASP | r2scan+rvv10 (spin) | 600 | Mn2Sb2O8 | 10.947 | 13 | −150.99201 | −0.103 | 0.0242 |
| VASP | r2scan+rvv10 (spin) | 500 | Mn2Sb2O8 | 10.947 | 18 | −150.56889 |  | 1.1502 |
| VASP | r2scan+rvv10 (spin) | 500 | Mn2Sb2O8 | 10.947 | 18 | −150.99429 |  | 0.0436 |
| VASP | r2scan+rvv10 (spin) | 500 | Mn4Sb4O16 | 10.947 | 18 | −301.52379 |  | 0.6060 |
| VASP | r2scan+rvv10 (spin) | 500 | Mn2Sb2O8 | 10.947 | 17 | −150.99310 |  | 0.0351 |
| VASP | r2scan+rvv10 (spin) | 600 | Mn2Sb2O8 | 10.815 | 13 | −150.86780 | 0.138 | 0.0282 |
| VASP | r2scan+rvv10 (spin) | 600 | Mn2Sb2O8 | 10.815 | 27 | −150.86870 | 0.131 | 0.0281 |
| VASP | r2scan+rvv10 (spin) | 600 | Mn2Sb2O8 | 10.947 | 40 | −151.00157 | −0.144 | 0.0221 |
| VASP | r2scan+rvv10 (spin) | 500 | V2Sb2O8 | 11.020 | 9 | −154.03402 |  | 0.2259 |
| VASP | r2scan+rvv10 (spin) | 600 | V2Sb2O8 | 10.955 | 13 | −154.05924 | 0.035 | 0.0255 |
| VASP | r2scan+rvv10 | 500 | V2Sb2O8 | 10.955 | 18 | −151.66959 |  | 0.8579 |
| VASP | r2scan+rvv10 (spin) | 500 | V2Sb2O8 | 10.955 | 18 | −154.03901 |  | 0.0237 |
| VASP | r2scan+rvv10 (spin) | 500 | V2Sb2O8 | 10.955 | 18 | −153.95929 |  | 0.1865 |
| VASP | r2scan+rvv10 (spin) | 500 | V4Sb4O16 | 10.955 | 18 | −307.96822 |  | 0.2200 |
| VASP | r2scan+rvv10 (spin) | 500 | V2Sb2O8 | 10.955 | 17 | −154.04298 |  | 0.0250 |
| VASP | r2scan+rvv10 (spin) | 600 | V2Sb2O8 | 10.955 | 40 | −154.05947 | −0.041 | 0.0223 |
| VASP | r2scan+rvv10 (spin) | 500 | Sb8O12 | 18.829 | 3 | −300.31482 |  | 0.0093 |
| VASP | r2scan+rvv10 | 600 | Sb8O12 | 17.179 | 3 | −300.48151 | −0.012 | 0.0021 |
| VASP | r2scan+rvv10 | 600 | Sb8O12 | 17.179 | 8 | −300.53162 | −0.084 | 0.0151 |
| VASP | r2scan+rvv10 (spin) | 500 | Mn2Sb2 | 21.747 | 15 | −83.70260 |  | 0.0000 |
| VASP | r2scan+rvv10 (spin) | 600 | Mn2Sb2 | 20.952 | 18 | −83.73629 | 0.077 | 0.0000 |
| VASP | r2scan+rvv10 (spin) | 500 | Mn2Sb2 | 20.952 | 40 | −83.36785 |  | 0.0000 |
| VASP | r2scan+rvv10 (spin) | 500 | Mn2Sb2 | 20.952 | 40 | −83.70486 |  | 0.0000 |
| VASP | r2scan+rvv10 (spin) | 500 | Mn4Sb4 | 20.952 | 42 | −166.86539 |  | 0.2722 |
| VASP | r2scan+rvv10 (spin) | 500 | Mn4Sb4 | 20.952 | 52 | −166.76210 |  | 0.0781 |
| VASP | r2scan+rvv10 (spin) | 500 | Mn4Sb4 | 20.952 | 52 | −167.02272 |  | 0.1379 |
| VASP | r2scan+rvv10 (spin) | 600 | Mn2Sb2 | 20.952 | 126 | −83.72202 | 0.932 | 0.0000 |
| VASP | r2scan+rvv10 (spin) | 500 | Mn2V2Sb2 | 18.201 | 12 | −113.32558 |  | 1.2326 |
| VASP | r2scan+rvv10 (spin) | 600 | Mn2V2Sb2 | 17.990 | 15 | −115.98708 | 0.021 | 0.0091 |
| VASP | r2scan+rvv10 (spin) | 500 | Mn2V2Sb2 | 17.990 | 32 | −115.93629 |  | 0.0090 |
| VASP | r2scan+rvv10 (spin) | 500 | Mn2V2Sb2 | 17.990 | 32 | −115.93628 |  | 0.0136 |
| VASP | r2scan+rvv10 (spin) | 500 | Mn2V2Sb2 | 17.990 | 50 | −114.29067 |  | 1.2104 |
| VASP | r2scan+rvv10 (spin) | 500 | Mn4V4Sb4 | 17.990 | 24 | −226.81657 |  | 1.0240 |
| VASP | r2scan+rvv10 (spin) | 500 | Mn2V2Sb2 | 17.990 | 39 | −115.92786 |  | 0.0135 |
| VASP | r2scan+rvv10 (spin) | 500 | Mn4V4Sb4 | 17.990 | 24 | −231.82791 |  | 0.3095 |
| VASP | r2scan+rvv10 (spin) | 500 | Mn4V4Sb4 | 17.990 | 35 | −230.29101 |  | 0.7816 |
| VASP | r2scan+rvv10 (spin) | 500 | Mn4V4Sb4 | 17.990 | 40 | −228.87633 |  | 1.0632 |
| VASP | r2scan+rvv10 (spin) | 600 | Mn4V4Sb4 | 17.925 | 9 | −232.02052 | 0.046 | 0.0139 |
| VASP | r2scan+rvv10 (spin) | 600 | Mn4V4Sb4 | 17.925 | 30 | −231.98495 | −0.012 | 0.0350 |
| VASP | r2scan+rvv10 (spin) | 500 | Mn4Sb4 | 21.703 | 12 | −167.33861 |  | 0.0299 |
| VASP | r2scan+rvv10 (spin) | 600 | Mn4Sb4 | 21.594 | 16 | −167.53253 | 0.022 | 0.0050 |
| VASP | r2scan+rvv10 (spin) | 500 | Mn4Sb4 | 21.594 | 36 | −166.71627 |  | 0.0125 |
| VASP | r2scan+rvv10 (spin) | 500 | Mn4Sb4 | 21.594 | 36 | −167.36928 |  | 0.0060 |
| VASP | r2scan+rvv10 (spin) | 500 | Mn4Sb4 | 21.594 | 36 | −166.72235 |  | 0.0677 |
| VASP | r2scan+rvv10 (spin) | 500 | Mn4Sb4 | 21.594 | 36 | −167.07263 |  | 0.1572 |
| VASP | r2scan+rvv10 (spin) | 500 | Mn8Sb8 | 21.594 | 37 | −333.78728 |  | 0.1831 |
| VASP | r2scan+rvv10 (spin) | 500 | Mn8Sb8 | 21.594 | 22 | −334.11308 |  | 0.3272 |
| VASP | r2scan+rvv10 (spin) | 500 | Mn8Sb8 | 21.594 | 30 | −333.97820 |  | 0.1557 |
| VASP | r2scan+rvv10 (spin) | 500 | Mn4Sb4 | 21.594 | 39 | −167.39387 |  | 0.0136 |
| VASP | r2scan+rvv10 (spin) | 500 | Mn8Sb8 | 21.594 | 30 | −333.47631 |  | 0.0388 |
| VASP | r2scan+rvv10 (spin) | 500 | Mn4Sb4 | 21.594 | 39 | −167.38844 |  | 0.0058 |
| VASP | r2scan+rvv10 (spin) | 600 | Mn8Sb8 | 21.153 | 12 | −334.27088 | 0.061 | 0.0163 |
| VASP | r2scan+rvv10 (spin) | 600 | Mn4Sb4 | 21.594 | 60 | −167.43553 | −0.560 | 0.0289 |
| VASP | r2scan+rvv10 (spin) | 600 | Mn8Sb8 | 21.153 | 36 | −334.30183 | 0.131 | 0.0304 |
